# Adsorption in HSE06 for S1: LuGa2W3

Its self-consistent runs, the preliminary ones and those for corrections included. Energies and band edges depend on the cutoff and k-points, and different programs and functionals share no zero. A gap that is reported also takes in k-points off these meshes
| Program | Functional | Cutoff (eV) | Cell | Å³/atom | k-points | Energy (eV) | Band edges on its mesh (eV) | Pressure (GPa) | Largest force (eV/Å) |
| --- | --- | --- | --- | --- | --- | --- | --- | --- | --- |
| Our DFT code | r2scan+rvv10 | 500 | Lu4W12Ga8 | 17.092 | 10 | −214016.48479 |  | −0.013 | 0.1071 |
| Our DFT code | r2scan+rvv10 | 500 | Lu4W12Ga8 | 17.083 | 33 | −214016.55146 |  | 0.005 | 0.0023 |
| Our DFT code | r2scan+rvv10 | 500 | Lu4W12Ga8 | 17.083 | 72 | −214016.53933 |  | −0.001 | 0.0530 |
| Our DFT code | r2scan+rvv10 | 500 | Ga8Lu4W12 | 33.556 | 20 | −214010.17719 |  | −0.129 | 0.4499 |
| Our DFT code | r2scan+rvv10 | 500 | Ga16Lu8W24O1 | 32.871 | 5 | −428590.15010 |  | −0.247 | 0.4472 |
| Our DFT code | r2scan+rvv10 | 500 | Ga16Lu8W24 | 33.556 | 4 | −428020.39042 |  | −0.146 | 0.4538 |
| Our DFT code | r2scan+rvv10 | 500 | Ga16Lu8W24O1 | 32.871 | 5 | −428590.02196 |  | −0.126 | 0.5133 |
| Our DFT code | r2scan+rvv10 | 500 | Ga16Lu8W24O1 | 32.871 | 10 | −428590.21050 |  | −0.331 | 0.4551 |
| Our DFT code | r2scan+rvv10 | 500 | Ga16Lu8W24 | 33.556 | 7 | −428020.37622 |  | −0.127 | 0.4519 |
| Our DFT code | r2scan+rvv10 | 500 | Ga16Lu8W24O1 | 32.871 | 10 | −428590.13864 |  | −0.084 | 0.4533 |
| Our DFT code | r2scan+rvv10 | 500 | Ga16Lu8W24O1 | 32.871 | 20 | −428590.20016 |  | −0.326 | 0.4519 |
| Our DFT code | r2scan+rvv10 | 500 | Ga16Lu8W24 | 33.556 | 13 | −428020.38163 |  | −0.131 | 0.4490 |
| Our DFT code | r2scan+rvv10 | 500 | Ga16Lu8W24C1O1 | 32.213 | 5 | −428839.63896 |  | −0.635 | 0.5639 |
| Our DFT code | r2scan+rvv10 | 500 | Ga16Lu8W24C1O1 | 32.213 | 5 | −428839.04885 |  | −0.477 | 0.3886 |
| Our DFT code | r2scan+rvv10 | 500 | Ga16Lu8W24 | 33.556 | 4 | −428020.39038 |  | −0.146 | 0.4538 |
| Our DFT code | r2scan+rvv10 | 500 | Ga16Lu8W24C1O1 | 32.213 | 5 | −428839.13252 |  | −0.351 | 0.8423 |
| Our DFT code | r2scan+rvv10 | 500 | Ga16Lu8W24C1O1 | 32.213 | 5 | −428839.41158 |  | −0.244 | 0.4373 |
| Our DFT code | r2scan+rvv10 | 500 | Ga16Lu8W24C1O1 | 32.213 | 4 | −428839.21938 |  | −0.331 | 0.5953 |
| Our DFT code | r2scan+rvv10 | 500 | Ga16Lu8W24C1O1 | 32.213 | 5 | −428839.03688 |  | −0.221 | 0.4477 |
| Our DFT code | r2scan+rvv10 | 500 | Ga16Lu8W24C1O1 | 32.213 | 10 | −428839.80184 |  | −0.592 | 0.4636 |
| Our DFT code | r2scan+rvv10 | 500 | Ga16Lu8W24C1O1 | 32.213 | 10 | −428839.44025 |  | −0.288 | 0.4473 |
| Our DFT code | r2scan+rvv10 | 500 | Ga16Lu8W24C1O1 | 32.213 | 10 | −428839.44020 |  | −0.302 | 0.4472 |
| Our DFT code | r2scan+rvv10 | 500 | Ga16Lu8W24C1O1 | 32.213 | 20 | −428839.78754 |  | −0.589 | 0.4594 |
| Our DFT code | r2scan+rvv10 | 500 | Ga16Lu8W24 | 33.556 | 10 | −428020.37628 |  | −0.145 | 0.4520 |
| Our DFT code | r2scan+rvv10 | 500 | O1H2 | 650.000 | 1 | −599.93122 | −7.5152 −0.2824 | −0.000 | 0.0027 |
| Our DFT code | r2scan+rvv10 | 500 | H2 | 975.000 | 1 | −31.80139 | −10.7587 0.1264 | 0.000 | 0.0089 |
| Our DFT code | r2scan+rvv10 | 500 | O1C1 | 975.000 | 1 | −817.71846 | −9.3263 −1.5222 | 0.000 | 0.0030 |
| Our DFT code | hse06+d4 | 420 | Ga16Lu8W24 | 33.556 | 4 | −427672.59470 |  |  | 0.6250 |
| Our DFT code | hse06+d4 | 420 | Ga16Lu8W24O1 | 32.871 | 5 | −428241.23783 |  |  | 0.5594 |
| Our DFT code | r2scan+rvv10 | 500 | Ga16Lu8W24O1 | 32.871 | 5 | −428590.16336 |  |  | 0.4442 |
| Our DFT code | r2scan+rvv10 | 500 | Ga16Lu8W24O1 | 32.871 | 20 | −428590.20016 |  |  | 0.4519 |
| Our DFT code | r2scan+rvv10 | 500 | Ga16Lu8W24 | 33.556 | 4 | −428020.39042 |  |  | 0.4538 |
| Our DFT code | r2scan+rvv10 | 500 | Ga16Lu8W24 | 33.556 | 13 | −428020.38163 |  |  | 0.4490 |
| Our DFT code | hse06+d4 | 420 | Ga16Lu8W24O1 | 32.871 | 5 | −428241.29603 |  |  | 0.6311 |
| Our DFT code | r2scan+rvv10 | 500 | Ga16Lu8W24O1 | 32.871 | 5 | −428590.16164 |  |  | 0.4618 |
| Our DFT code | r2scan+rvv10 | 500 | Ga16Lu8W24O1 | 32.871 | 20 | −428590.14641 |  |  | 0.4513 |
| Our DFT code | hse06+d4 | 420 | O1H2 | 650.000 | 1 | −599.09362 | −8.6033 −0.6268 |  | 0.1552 |
| Our DFT code | hse06+d4 | 420 | H2 | 975.000 | 1 | −31.79663 | −11.5705 −0.0797 |  | 0.1289 |
| Our DFT code | hse06+d4 (spin) | 420 | O1 | 1950.000 | 1 | −561.95385 |  |  | 0.0000 |
| Our DFT code | hse06+d4 | 420 | Ga16Lu8W24C1O1 | 32.213 | 5 | −428490.38632 |  |  | 0.5676 |
| Our DFT code | r2scan+rvv10 | 500 | Ga16Lu8W24C1O1 | 32.213 | 5 | −428839.74082 |  |  | 0.4425 |
| Our DFT code | r2scan+rvv10 | 500 | Ga16Lu8W24C1O1 | 32.213 | 20 | −428839.78754 |  |  | 0.4594 |
| Our DFT code | hse06+d4 | 420 | Ga16Lu8W24C1O1 | 32.213 | 5 | −428489.96122 |  |  | 0.7436 |
| Our DFT code | r2scan+rvv10 | 500 | Ga16Lu8W24C1O1 | 32.213 | 5 | −428839.43844 |  |  | 0.4353 |
| Our DFT code | r2scan+rvv10 | 500 | Ga16Lu8W24C1O1 | 32.213 | 20 | −428839.43936 |  |  | 0.4470 |
| Our DFT code | hse06+d4 | 420 | O1C1 | 975.000 | 1 | −816.33502 | −10.2184 −1.0442 |  | 0.5041 |
